# The study of a defect in HSE06 for F1-1: Rb3Li2Tl2Ag2Sb9O27

Its self-consistent runs, the preliminary ones and those for corrections included. Energies and band edges depend on the cutoff and k-points, and different programs and functionals share no zero. A gap that is reported also takes in k-points off these meshes
| Program | Functional | Cutoff (eV) | Cell | Å³/atom | k-points | Energy (eV) | Band edges on its mesh (eV) | Pressure (GPa) | Largest force (eV/Å) |
| --- | --- | --- | --- | --- | --- | --- | --- | --- | --- |
| Our DFT code | r2scan+rvv10 | 500 | Rb3Li2Tl2Ag2Sb9O27 | 14.246 | 10 | −122169.91200 | 7.8457 9.4803 | −0.619 | 0.0841 |
| Our DFT code | r2scan+rvv10 | 500 | Rb3Li2Tl2Ag2Sb9O27 | 14.194 | 10 | −122169.91824 | 7.8963 9.5594 | −0.005 | 0.0036 |
| Our DFT code | r2scan+rvv10 | 500 | Rb3Li2Tl2Ag2Sb9O27 | 14.194 | 38 | −122169.91853 | 7.8962 9.5594 | −0.005 | 0.0036 |
| Our DFT code | r2scan (the frozen core as stored) | 500 | Rb3Li2Tl2Ag2Sb9O27 | 14.194 | 10 | −122209.10363 | 7.9124 9.6048 | 1.218 | 0.0327 |
| Our DFT code | r2scan (the frozen core as stored) | 500 | Rb3Li2Tl2Ag2Sb9O27 | 14.194 | 38 | −122209.10391 | 7.9123 9.6048 | 1.218 | 0.0326 |
| Our DFT code | r2scan (the frozen core as stored) | 500 | Rb3Li2Tl2Ag2Sb9O27 | 14.194 | 38 | −122209.10391 | 7.9123 9.6048 |  |  |
| Our DFT code | hse06 (the frozen core as stored) | 500 | Rb3Li2Tl2Ag2Sb9O27 | 14.194 | 6 | −122006.06302 | 7.0307 9.8194 |  |  |
| Our DFT code | r2scan (the frozen core as stored) | 500 | Rb3Li2Tl2Ag2Sb9O27 | 14.194 | 19 | −122209.10398 | 7.9123 9.6048 | 1.218 | 0.0326 |
| VASP | r2scan | 420 | Rb3Li2Tl2Ag2Sb9O27 | 14.194 | 19 | −656.05455 |  | −0.614 | 0.0862 |
| VASP | r2scan+rvv10 | 420 | Rb3Li2Tl2Ag2Sb9O27 | 14.194 | 19 | −647.78785 |  | −1.626 | 0.0633 |
| Our DFT code | r2scan | 500 | Rb3Li2Tl2Ag2Sb9O27 | 14.194 | 10 | −122209.16389 | 7.9127 9.6056 | 1.211 | 0.0335 |
| Our DFT code | r2scan | 500 | Rb3Li2Tl2Ag2Sb9O27 | 14.194 | 38 | −122209.16417 | 7.9126 9.6056 | 1.211 | 0.0334 |
| Our DFT code | r2scan | 500 | Rb3Li2Tl2Ag2Sb9O27 | 14.194 | 10 | −122209.16389 | 7.9127 9.6056 |  |  |
| Our DFT code | r2scan | 500 | Rb3Li2Tl2Ag2Sb9O27 | 14.194 | 18 | −122209.16422 | 7.9126 9.6056 |  |  |

Its other runs
| Program | Run | Functional | Cutoff or basis | Atoms | k-mesh | Charge | Energy (eV) | Levels round the gap (eV) |
| --- | --- | --- | --- | --- | --- | --- | --- | --- |
| VASP | supercell | pbesol | 300 eV | 90 | one point |  | −523.53769 | 3.859 3.951 5.426 5.639 |
| VASP | supercell | pbesol | 300 eV | 89 | one point | -1 | −514.38172 | 3.781 3.866 5.364 5.595 |
| VASP | supercell | pbesol | 300 eV | 89 | one point | -1 | −514.34005 | 3.791 3.884 5.372 5.607 |
| VASP | supercell | pbesol | 300 eV | 89 | one point | +1 | −522.09095 | 3.808 3.996 4.101 5.423 |
| VASP | supercell | pbesol | 300 eV | 89 | one point | +1 | −522.09403 | 3.804 4.005 4.127 5.427 |
| VASP | supercell | pbesol | 300 eV | 89 | one point | +1 | −519.91497 | 3.853 3.935 4.947 5.416 |
| VASP | supercell | pbesol | 300 eV | 89 | one point |  | −518.17626 | 3.687 3.720 5.357 5.582; 3.723 3.791 3.829 5.370 |
| VASP | supercell | pbesol | 300 eV | 89 | one point |  | −518.17656 | 3.702 3.742 5.361 5.583; 3.738 3.807 3.846 5.375 |
| VASP | supercell | pbesol | 300 eV | 89 | one point |  | −518.17317 | 3.691 3.721 5.356 5.580; 3.725 3.792 3.829 5.369 |
| VASP | supercell | r2scan+rvv10 | 420 eV | 90 | one point |  | −1295.58899 | 3.512 3.597 5.645 5.883 |
| VASP | supercell | r2scan+rvv10 | 420 eV | 89 | one point | -1 | −1285.97643 | 3.438 3.519 5.583 5.841 |
| VASP | supercell | r2scan+rvv10 | 420 eV | 89 | one point | +1 | −1290.89485 | 3.531 3.604 5.161 5.646 |
| VASP | supercell distorted for a carrier | pbesol | 300 eV | 89 | one point | -1 | −513.72772 | 3.889 4.452 5.329 5.554 |
| VASP | supercell distorted for a carrier | pbesol | 300 eV | 89 | one point | -1 | −513.72538 | 3.873 4.467 5.324 5.551 |
| VASP | supercell distorted for a carrier | pbesol | 300 eV | 89 | one point | -1 | −513.74586 | 4.006 4.490 5.328 5.568 |
| VASP | supercell distorted for a carrier | pbesol | 300 eV | 89 | one point | -1 | −513.72329 | 3.894 4.468 5.330 5.553 |
| VASP | supercell distorted for a carrier | r2scan+rvv10 | 420 eV | 89 | one point | -1 | −1285.16668 | 3.873 4.380 5.535 5.816 |
| VASP | supercell | pbesol | 300 eV | 89 | one point | -1 | −514.37995 | 3.779 3.861 5.364 5.593 |
| VASP | supercell | pbesol | 300 eV | 90 | one point |  | −523.53580 | 3.857 3.945 5.423 5.636 |
| VASP | supercell | hse06 | 420 eV | 89 | one point | -1 | −619.59128 | 2.637 2.780 5.855 6.130 |
| VASP | supercell | hse06 | 420 eV | 90 | one point |  | −628.78091 | 2.676 2.695 5.921 6.175 |
| VASP | supercell | hse06 | 420 eV | 89 | one point |  | −622.43563 | 2.650 2.670 5.866 6.122; 2.652 2.688 3.724 5.874 |
